# Self-consistent phonons for TlGaF4: Tl2GaRhF6

Its self-consistent runs, the preliminary ones and those for corrections included. Energies and band edges depend on the cutoff and k-points, and different programs and functionals share no zero. A gap that is reported also takes in k-points off these meshes
| Program | Functional | Cutoff (eV) | Cell | Å³/atom | k-points | Energy (eV) | Band edges on its mesh (eV) | Pressure (GPa) | Largest force (eV/Å) |
| --- | --- | --- | --- | --- | --- | --- | --- | --- | --- |
| Our DFT code | r2scan+rvv10 | 500 | Tl2Ga2F8 | 14.138 | 21 | −36972.61330 | 4.2084 9.0459 | −0.558 | 0.0862 |
| Our DFT code | r2scan+rvv10 | 500 | Tl2Ga2F8 | 14.074 | 21 | −36972.61541 | 4.2778 9.1289 | −0.000 | 0.0001 |
| Our DFT code | r2scan+rvv10 | 500 | Tl2Ga2F8 | 14.074 | 58 | −36972.61543 | 4.2953 8.8203 | −0.000 | 0.0001 |
| Our DFT code | r2scan+rvv10 | 500 | Tl2Ga2F8 | 14.074 | 16 | −36972.61544 | 4.2823 9.0943 | −0.001 | 0.0001 |
| Our DFT code | r2scan+rvv10 | 500 | Tl8Ga8F32 | 14.487 | 4 | −147887.85309 | 4.2875 8.5474 | −0.797 | 2.8962 |
| Our DFT code | r2scan+rvv10 | 500 | Tl8Ga8F32 | 14.487 | 4 | −147888.35444 | 4.2792 8.5982 | −0.784 | 2.7753 |
| Our DFT code | r2scan+rvv10 | 500 | Tl8Ga8F32 | 14.487 | 4 | −147888.00454 | 4.2752 8.5784 | 0.187 | 2.7793 |
| Our DFT code | r2scan+rvv10 | 500 | Tl8Ga8F32 | 14.487 | 4 | −147888.49904 | 4.0383 8.5902 | −0.279 | 1.7258 |
| Our DFT code | r2scan+rvv10 | 500 | Tl8Ga8F32 | 14.487 | 4 | −147887.93473 | 4.4182 8.5465 | −0.401 | 2.3075 |
| Our DFT code | r2scan+rvv10 | 500 | Tl8Ga8F32 | 14.487 | 4 | −147888.38108 | 4.1831 8.6221 | −0.244 | 2.5439 |
| Our DFT code | r2scan+rvv10 | 500 | Tl8Ga8F32 | 14.487 | 4 | −147887.82177 | 4.0533 8.5251 | 0.828 | 3.0784 |
| Our DFT code | r2scan+rvv10 | 500 | Tl8Ga8F32 | 14.487 | 4 | −147888.35544 | 4.0762 8.5205 | −1.250 | 2.0579 |
| Our DFT code | r2scan+rvv10 | 500 | Tl8Ga8F32 | 14.487 | 4 | −147888.24004 | 4.0126 8.6039 | 0.738 | 2.9637 |
| Our DFT code | r2scan+rvv10 | 500 | Tl8Ga8F32 | 14.487 | 4 | −147888.63509 | 4.1032 8.5903 | 0.280 | 2.4975 |
| Our DFT code | r2scan+rvv10 | 500 | Tl8Ga8F32 | 14.487 | 4 | −147888.43979 | 4.0904 8.5872 | 0.747 | 2.1925 |
| Our DFT code | r2scan+rvv10 | 500 | Tl8Ga8F32 | 14.487 | 4 | −147887.66497 | 4.2913 8.5555 | −0.363 | 3.1488 |
| Our DFT code | r2scan+rvv10 | 500 | Tl8Ga8F32 | 14.487 | 4 | −147888.06499 | 4.3431 8.5180 | −0.275 | 3.3102 |
| Our DFT code | r2scan+rvv10 | 500 | Tl8Ga8F32 | 14.487 | 4 | −147887.74996 | 4.0667 8.4395 | −0.528 | 3.5107 |
